# A search for the first reaction for TlF3: Yb5Tl3F24

Its self-consistent runs, the preliminary ones and those for corrections included. Energies and band edges depend on the cutoff and k-points, and different programs and functionals share no zero
| Program | Functional | Cutoff (eV) | Cell | Å³/atom | k-points | Energy (eV) | Pressure (GPa) | Largest force (eV/Å) |
| --- | --- | --- | --- | --- | --- | --- | --- | --- |
| VASP | r2scan+rvv10 (spin) | 500 | F4 | 16.223 | 26 | −11.47967 |  | 0.2208 |
| VASP | r2scan+rvv10 | 600 | F4 | 12.840 | 18 | −11.53380 | 0.093 | 0.0359 |
| VASP | r2scan+rvv10 | 600 | F4 | 13.052 | 21 | −11.53625 | −0.015 | 0.0032 |
| VASP | r2scan+rvv10 | 600 | F4 | 13.052 | 105 | −11.53614 | −0.110 | 0.0033 |
| VASP | r2scan+rvv10 (spin) | 500 | Tl16F40 | 13.652 | 6 | −1069.70935 |  | 0.1961 |
| VASP | r2scan+rvv10 | 600 | Tl16F40 | 13.456 | 4 | −1069.61430 | 0.059 | 0.0264 |
| VASP | r2scan+rvv10 | 600 | Tl16F40 | 13.456 | 8 | −1069.61470 | 0.003 | 0.0257 |
| VASP | r2scan+rvv10 (spin) | 500 | O8 | 12.975 | 12 | −45.84282 |  | 0.6843 |
| VASP | r2scan+rvv10 (spin) | 600 | O8 | 16.454 | 12 | −46.56325 | 0.070 | 0.0352 |
| VASP | r2scan+rvv10 (spin) | 600 | O8 | 16.393 | 9 | −46.56359 | 0.007 | 0.0042 |
| VASP | r2scan+rvv10 | 500 | O8 | 16.393 | 9 | −40.87265 |  | 0.2181 |
| VASP | r2scan+rvv10 (spin) | 500 | O8 | 16.393 | 9 | −46.54343 |  | 0.1065 |
| VASP | r2scan+rvv10 (spin) | 500 | O8 | 16.393 | 9 | −46.54144 |  | 0.0978 |
| VASP | r2scan+rvv10 (spin) | 500 | O16 | 16.393 | 9 | −93.06972 |  | 0.0945 |
| VASP | r2scan+rvv10 (spin) | 500 | O16 | 16.393 | 10 | −93.08538 |  | 0.0902 |
| VASP | r2scan+rvv10 (spin) | 600 | O8 | 16.393 | 26 | −46.56325 | −0.108 | 0.0045 |
| VASP | r2scan+rvv10 (spin) | 500 | O8 | 12.975 | 24 | −45.84319 |  | 0.6848 |
| VASP | r2scan+rvv10 (spin) | 500 | O8 | 12.975 | 24 | −46.15198 |  | 0.6853 |
| VASP | r2scan+rvv10 (spin) | 500 | O16 | 12.975 | 22 | −92.15458 |  | 0.7489 |
| VASP | r2scan+rvv10 (spin) | 500 | Ti12O22 | 11.303 | 9 | −418.85094 |  | 0.6319 |
| VASP | r2scan+rvv10 (spin) | 600 | Ti12O22 | 11.242 | 9 | −419.09892 | 0.020 | 0.0287 |
| VASP | r2scan+rvv10 | 500 | Ti12O22 | 11.242 | 14 | −418.87469 |  | 0.2485 |
| VASP | r2scan+rvv10 (spin) | 500 | Ti12O22 | 11.242 | 14 | −418.98001 |  | 0.0718 |
| VASP | r2scan+rvv10 (spin) | 500 | Ti12O22 | 11.242 | 14 | −418.98088 |  | 0.0982 |
| VASP | r2scan+rvv10 (spin) | 500 | Ti12O22 | 11.242 | 14 | −418.98051 |  | 0.0734 |
| VASP | r2scan+rvv10 (spin) | 500 | Ti12O22 | 11.242 | 14 | −418.98077 |  | 0.0829 |
| VASP | r2scan+rvv10 (spin) | 500 | Ti12O22 | 11.242 | 14 | −418.98000 |  | 0.0709 |
| VASP | r2scan+rvv10 (spin) | 500 | Ti12O22 | 11.242 | 14 | −418.98000 |  | 0.0698 |
| VASP | r2scan+rvv10 (spin) | 500 | Ti12O22 | 11.242 | 14 | −418.94949 |  | 0.1433 |
| VASP | r2scan+rvv10 (spin) | 600 | Ti12O22 | 11.242 | 48 | −419.09692 | 0.032 | 0.0783 |
| VASP | r2scan+rvv10 (spin) | 500 | Ti4O8 | 10.222 | 16 | −146.40333 |  | 0.0331 |
| VASP | r2scan+rvv10 | 600 | Ti4O8 | 10.145 | 12 | −146.45188 | 0.024 | 0.0081 |
| VASP | r2scan+rvv10 | 600 | Ti4O8 | 10.145 | 39 | −146.45347 | 0.033 | 0.0082 |
| VASP | r2scan+rvv10 (spin) | 500 | Ti8O16 | 10.725 | 8 | −292.72989 |  | 0.1148 |
| VASP | r2scan+rvv10 | 600 | Ti8O16 | 10.644 | 8 | −292.81670 | 0.090 | 0.0225 |
| VASP | r2scan+rvv10 | 600 | Ti8O16 | 10.644 | 24 | −292.81963 | 0.083 | 0.0199 |
| VASP | r2scan+rvv10 (spin) | 500 | Ti2O4 | 11.356 | 12 | −73.16030 |  | 0.0010 |
| VASP | r2scan+rvv10 | 600 | Ti2O4 | 11.318 | 12 | −73.18080 | −0.010 | 0.0011 |
| VASP | r2scan+rvv10 | 600 | Ti2O4 | 11.318 | 38 | −73.18199 | 0.008 | 0.0019 |
| VASP | r2scan+rvv10 (spin) | 500 | F4O4Tl4 | 13.442 | 12 | −262.06755 |  | 0.0939 |
| VASP | r2scan+rvv10 | 600 | F4O4Tl4 | 13.260 | 12 | −262.11061 | 0.113 | 0.0063 |
| VASP | r2scan+rvv10 | 600 | F4O4Tl4 | 13.260 | 30 | −262.11155 | 0.079 | 0.0080 |
| VASP | r2scan+rvv10 (spin) | 500 | Tl2Ti2F10 | 16.281 | 8 | −208.78548 |  | 0.1032 |
| VASP | r2scan+rvv10 | 600 | Tl2Ti2F10 | 15.677 | 6 | −208.80705 | 0.030 | 0.0051 |
| VASP | r2scan+rvv10 | 600 | Tl2Ti2F10 | 15.677 | 22 | −208.81026 | 0.044 | 0.0048 |
| VASP | r2scan+rvv10 (spin) | 500 | Tl12O8F20 | 12.980 | 6 | −801.39584 |  | 0.2106 |
| VASP | r2scan+rvv10 | 600 | Tl12O8F20 | 12.773 | 8 | −801.37285 | −0.030 | 0.0165 |
| VASP | r2scan+rvv10 | 600 | Tl12O8F20 | 12.773 | 16 | −801.37891 | −0.040 | 0.0181 |
| VASP | r2scan+rvv10 (spin) | 500 | Tl2Ti4F18 | 16.112 | 8 | −297.95635 |  | 0.0674 |
| VASP | r2scan+rvv10 | 600 | Tl2Ti4F18 | 15.228 | 6 | −298.02519 | −0.047 | 0.0161 |
| VASP | r2scan+rvv10 | 600 | Tl2Ti4F18 | 15.228 | 24 | −298.02542 | −0.038 | 0.0187 |
| VASP | r2scan+rvv10 (spin) | 500 | Ti1Tl2F6 | 16.109 | 10 | −164.19147 |  | 0.0244 |
| VASP | r2scan+rvv10 | 600 | Ti1Tl2F6 | 15.577 | 10 | −164.19996 | 0.119 | 0.0095 |
| VASP | r2scan+rvv10 | 600 | Ti1Tl2F6 | 15.577 | 26 | −164.20044 | 0.104 | 0.0097 |
| VASP | r2scan+rvv10 (spin) | 500 | Tl2Ti2F10 | 16.213 | 8 | −208.76103 |  | 0.0310 |
| VASP | r2scan+rvv10 | 600 | Tl2Ti2F10 | 15.638 | 6 | −208.79022 | 0.080 | 0.0063 |
| VASP | r2scan+rvv10 | 600 | Tl2Ti2F10 | 15.638 | 22 | −208.79354 | 0.091 | 0.0046 |
